# Optical properties: Cs8Sr2Mn2HgPb3Br24, polymorph S594

The nominal charges in Cs8Sr2Mn2HgPb3Br24 are Cs +1, Sr +2, Mn +2, Hg +2, Pb +2 and Br -1.

Optical properties of Cs8Sr2Mn2HgPb3Br24 in polymorph S594
Structure: S594 (P1), 40 atoms
Spins: collinear, with opposed sublattices, the lowest order found in this cell; U − J: Mn 1.7 eV, as calculated in VASP for this composition, chosen within the range tried to match HSE06's moment
Method: independent electrons in r²SCAN+rVV10+U, shifted by 0.57 eV to HSE06's gap
Left out: excitons, local fields (not in the ±; a field response has them), transitions that need a phonon, spin–orbit coupling in the spectrum, bands over 23 eV up, transitions within an open shell
Not converged: absorption just above the edge, and so its onset and a film's efficiency


VASP, diagonal of the static dielectric tensor before the shift (principal values and birefringence use the whole tensor)
     E(ev)        X           Y           Z
    0.000000    3.685840    3.833008    3.782874

VASP, HSE06's levels at the band edges (eV)
 spin component 2
 k-point     3 :       0.0000    0.0000    0.5000
  band No.  band energies     occupation
    178      -0.5044      1.00000
    179      -0.0665      1.00000
    180       2.5858      0.00000
    181       4.2262      0.00000
 spin component 1
 k-point     2 :       0.5000    0.0000    0.0000
  band No.  band energies     occupation
    178      -0.3246      1.00000
    179      -0.2433      1.00000
    180       2.5030      0.00000
    181       3.8526      0.00000

Direct transitions in r²SCAN+rVV10+U, with oscillator strengths f along x, y, z
lowest: 2.044 eV at (0, 0, 0.5) in spin 2, (Br p 60%, Mn d 20% and Pb s 17%) → (Hg s 38% and Br p 37%), f = 0.0001, 0.0000, 0.0599

First and highest prominent peaks of the mean ε₂ below 13 eV
2.92 eV: 0.75, Br p → Hg s 25% and Br p → Br p 24%
5.24 eV: 3.51, Br p → Pb p 27% and Br p → Mn d 19%
8.46 eV: 3.62, Br p → Cs d 31% and Br p → Sr d 13%

Gap within each spin, in r²SCAN+U and in HSE06, both at 500 eV on a 2×1×1 mesh plus the band edges' points, with no rVV10 (eV)
spin 1: 2.13, 2.74
spin 2: 2.02, 2.60

Highest prominent peak of the loss function below 23 eV
21.6 eV: 1.96
at the end of that range it is higher, 1.97, so that peak isn't the main loss
the last 2 eV aren't reliable (no local fields, and the bands are running out)

Colour of daylight after 10 µm (CIELAB)
after the shift: L* 99, a* -26, b* 80
with no shift: L* 41, a* 84, b* 70

Values (± is the change between k-meshes, and at least the last digit)
Gap in r²SCAN+rVV10+U (eV): 2.00
Gap in HSE06 (eV): 2.57 ± 0.02
Least direct gap after the shift (eV): 2.62 ± 0.02
Gap in HSE06 with r²SCAN+U's spin–orbit change (eV): 2.50 ± 0.02
Mean electronic permittivity after the shift: 3.55 ± 0.01
Most that the missing bands could add to it, by the sum rule: 0.11
Mean permittivity with no shift: 3.77
Mean index at 589 nm: 1.970 ± 0.003
Birefringence at 589 nm without local fields: 0.052 ± 0.005
Energy at which absorption first reaches 1 per µm (eV): 2.67 ± 0.05
Absorption 0.5 eV above the least direct gap (1/µm): 4.0 ± 1.0
Ideal solar efficiency of a 500 nm film (%): 9.1 ± 0.5
Solar limit of a perfect absorber with the same gap (%): 11.3 ± 0.3



Wall time and hardware
r²SCAN+rVV10+U, self-consistent (for the spectrum), in VASP at 600 eV, 40 atoms of S594 (P1), 8 k-points, 225 bands: 2959 s on 60 CPU cores (AMD EPYC)
r²SCAN+rVV10+U, dielectric function at the held density (for the spectrum), in VASP at 600 eV, 40 atoms of S594 (P1), 2 k-points, 600 bands: 568 s on 60 CPU cores (AMD EPYC)
r²SCAN+rVV10+U, dielectric function at the held density (for the spectrum), in VASP at 600 eV, 40 atoms of S594 (P1), 8 k-points, 600 bands: 2134 s on 60 CPU cores (AMD EPYC)
r²SCAN+rVV10+U, dipoles at single k-points at the held density (for the spectrum), in VASP at 600 eV, 40 atoms of S594 (P1), 3 k-points, 240 bands: 1234 s on 60 CPU cores (AMD EPYC)
r²SCAN+U, self-consistent (for HSE06's gap), in VASP at 500 eV, 40 atoms of S594 (P1), 2 k-points, 225 bands: 579 s on 30 CPU cores (AMD EPYC)
r²SCAN+U, continued with the band edges' points (for HSE06's gap), in VASP at 500 eV, 40 atoms of S594 (P1), 4 k-points, 225 bands: 648 s on 30 CPU cores (AMD EPYC)
HSE06, self-consistent from converged r²SCAN+U orbitals (for HSE06's gap), in VASP at 500 eV, 40 atoms of S594 (P1), 4 k-points, 195 bands: 1605 s on 30 CPU cores (AMD EPYC)
r²SCAN+U, self-consistent (for the error bar of HSE06's gap), in VASP at 500 eV, 40 atoms of S594 (P1), 1 k-point, 225 bands: 161 s on 30 CPU cores (AMD EPYC)
r²SCAN+U, continued with the band edges' points (for the error bar of HSE06's gap), in VASP at 500 eV, 40 atoms of S594 (P1), 3 k-points, 215 bands: 231 s on 30 CPU cores (AMD EPYC)
HSE06, self-consistent from converged r²SCAN+U orbitals (for the error bar of HSE06's gap), in VASP at 500 eV, 40 atoms of S594 (P1), 3 k-points, 200 bands: 555 s on 30 CPU cores (AMD EPYC)
r²SCAN+U, self-consistent (for the spin–orbit change), in VASP at 500 eV, 40 atoms of S594 (P1), 2 k-points, 225 bands: 402 s on 60 CPU cores (Intel(R) Xeon(R) Processor)
r²SCAN+U, continued with the band edges' points (for the spin–orbit change), in VASP at 500 eV, 40 atoms of S594 (P1), 4 k-points, 225 bands: 394 s on 60 CPU cores (Intel(R) Xeon(R) Processor)
Rough PBE+U steps, only to start the orbitals of spinors (for the spin–orbit change), in VASP at 500 eV, 40 atoms of S594 (P1), 2 k-points, 435 bands: 305 s on 60 CPU cores (Intel(R) Xeon(R) Processor)
r²SCAN+U with spin–orbit coupling, self-consistent (for the spin–orbit change), in VASP at 500 eV, 40 atoms of S594 (P1), 2 k-points, 435 bands: 1328 s on 60 CPU cores (Intel(R) Xeon(R) Processor)
r²SCAN+U with spin–orbit coupling, continued with the band edges' points (for the spin–orbit change), in VASP at 500 eV, 40 atoms of S594 (P1), 4 k-points, 435 bands: 1015 s on 60 CPU cores (Intel(R) Xeon(R) Processor)

Further known sources of error: the limited number of empty bands.
